# A search for the first reaction for S2: Pd2SCl6

Its self-consistent runs, the preliminary ones and those for corrections included. Energies and band edges depend on the cutoff and k-points, and different programs and functionals share no zero
| Program | Functional | Cutoff (eV) | Cell | Å³/atom | k-points | Energy (eV) | Pressure (GPa) | Largest force (eV/Å) |
| --- | --- | --- | --- | --- | --- | --- | --- | --- |
| VASP | r2scan+rvv10 (spin) | 500 | Pd4Cl12 | 22.965 | 8 | −163.39040 |  | 0.1350 |
| VASP | r2scan+rvv10 | 600 | Pd4Cl12 | 22.005 | 8 | −163.50914 | 0.008 | 0.0226 |
| VASP | r2scan+rvv10 | 600 | Pd4Cl12 | 22.005 | 34 | −163.50236 | 0.116 | 0.0258 |
| VASP | r2scan+rvv10 | 600 | Pd4Cl12 | 22.005 | 22 | −163.50600 | 0.112 | 0.0243 |
| VASP | r2scan+rvv10 (spin) | 500 | S8Cl8 | 29.700 | 7 | −112.47237 |  | 0.0661 |
| VASP | r2scan+rvv10 | 600 | S8Cl8 | 26.395 | 6 | −112.66416 | 0.005 | 0.0135 |
| VASP | r2scan+rvv10 | 600 | S8Cl8 | 26.395 | 20 | −112.66471 | 0.078 | 0.0139 |
| VASP | r2scan+rvv10 (spin) | 500 | Pd2S2Cl2 | 23.618 | 26 | −72.41233 |  | 0.1778 |
| VASP | r2scan+rvv10 | 600 | Pd2S2Cl2 | 20.806 | 26 | −72.57368 | −0.013 | 0.0114 |
| VASP | r2scan+rvv10 | 600 | Pd2S2Cl2 | 20.764 | 26 | −72.57364 | 0.024 | 0.0024 |
| VASP | r2scan+rvv10 | 600 | Pd2S2Cl2 | 20.764 | 100 | −72.57610 | 0.114 | 0.0068 |
| VASP | r2scan+rvv10 | 600 | Pd2S2Cl2 | 20.764 | 91 | −72.57614 | 0.126 | 0.0068 |
| VASP | r2scan+rvv10 | 600 | O1H2 | 650.000 | 1 | −15.06425 | −0.002 | 0.0013 |
| VASP | r2scan+rvv10 | 600 | O1H2 | 650.000 | 1 | −15.06427 | −0.002 | 0.0012 |
| VASP | r2scan+rvv10 (spin) | 500 | H24O12 | 7.553 | 6 | −189.25167 |  | 0.1471 |
| VASP | r2scan+rvv10 | 600 | H24O12 | 7.623 | 6 | −189.36414 | 0.038 | 0.0126 |
| VASP | r2scan+rvv10 | 600 | H24O12 | 7.623 | 16 | −189.36346 | −0.243 | 0.0133 |
| VASP | r2scan+rvv10 (spin) | 500 | H24O12 | 7.799 | 6 | −189.14530 |  | 0.1302 |
| VASP | r2scan+rvv10 | 600 | H24O12 | 7.701 | 6 | −189.29032 | 0.011 | 0.0062 |
| VASP | r2scan+rvv10 | 600 | H24O12 | 7.701 | 18 | −189.29003 | −0.193 | 0.0065 |
| VASP | r2scan+rvv10 (spin) | 500 | H8O4 | 6.227 | 12 | −63.04217 |  | 0.1829 |
| VASP | r2scan+rvv10 | 600 | H8O4 | 6.065 | 12 | −63.09342 | 0.128 | 0.0228 |
| VASP | r2scan+rvv10 | 600 | H8O4 | 6.065 | 40 | −63.09322 | −0.156 | 0.0229 |
| VASP | r2scan+rvv10 (spin) | 500 | H3Cl1O1 | 11.697 | 14 | −26.52499 |  | 0.1100 |
| VASP | r2scan+rvv10 | 600 | H3Cl1O1 | 10.838 | 13 | −26.54620 | 0.159 | 0.0430 |
| VASP | r2scan+rvv10 | 600 | H3Cl1O1 | 10.823 | 13 | −26.54637 | 0.016 | 0.0022 |
| VASP | r2scan+rvv10 | 600 | H3Cl1O1 | 10.823 | 50 | −26.54705 | −0.039 | 0.0018 |
| VASP | r2scan+rvv10 (spin) | 500 | O4S4Cl8 | 28.822 | 6 | −110.94117 |  | 0.1749 |
| VASP | r2scan+rvv10 | 600 | O4S4Cl8 | 22.857 | 5 | −111.39359 | −0.051 | 0.0427 |
| VASP | r2scan+rvv10 | 600 | O4S4Cl8 | 22.826 | 6 | −111.38466 | 0.002 | 0.0148 |
| VASP | r2scan+rvv10 | 600 | O4S4Cl8 | 22.826 | 22 | −111.38472 | 0.063 | 0.0146 |
| VASP | r2scan+rvv10 (spin) | 500 | Pd2Cl4 | 23.257 | 14 | −69.23004 |  | 0.0046 |
| VASP | r2scan+rvv10 | 600 | Pd2Cl4 | 21.706 | 14 | −69.29580 | −0.017 | 0.0032 |
| VASP | r2scan+rvv10 | 600 | Pd2Cl4 | 21.706 | 64 | −69.29589 | 0.092 | 0.0048 |
| VASP | r2scan+rvv10 | 600 | Pd2Cl4 | 21.706 | 52 | −69.29586 | 0.091 | 0.0048 |
| VASP | r2scan+rvv10 (spin) | 500 | S8Cl8 | 31.424 | 7 | −112.30588 |  | 0.2364 |
| VASP | r2scan+rvv10 | 600 | S8Cl8 | 26.750 | 5 | −112.61327 | 0.024 | 0.0099 |
| VASP | r2scan+rvv10 | 600 | S8Cl8 | 26.777 | 5 | −112.61345 | 0.002 | 0.0029 |
| VASP | r2scan+rvv10 | 600 | S8Cl8 | 26.777 | 23 | −112.60990 | 0.088 | 0.0044 |
| VASP | r2scan+rvv10 (spin) | 500 | S4Cl16Pd2 | 26.885 | 6 | −175.05783 |  | 0.2221 |
| VASP | r2scan+rvv10 | 600 | S4Cl16Pd2 | 24.085 | 4 | −175.43059 | −0.007 | 0.0033 |
| VASP | r2scan+rvv10 | 600 | S4Cl16Pd2 | 24.085 | 18 | −175.41742 | 0.069 | 0.0114 |
